# Photoelasticity for LaZnPbBr7: La2CeZn3Pb3Br21

Its self-consistent runs, the preliminary ones and those for corrections included. Energies and band edges depend on the cutoff and k-points, and different programs and functionals share no zero. A gap that is reported also takes in k-points off these meshes
| Program | Functional | Cutoff (eV) | Cell | Å³/atom | k-points | Energy (eV) | Band edges on its mesh (eV) | Pressure (GPa) | Largest force (eV/Å) |
| --- | --- | --- | --- | --- | --- | --- | --- | --- | --- |
| VASP | r2scan+rvv10 | 600 | Pb2La2Zn2Br14 | 30.791 | 6 | −399.79929 |  | 0.722 | 0.0120 |
| Our DFT code | r2scan+rvv10 | 500 | Pb2La2Zn2Br14 | 30.791 | 6 | −82120.34492 | 3.4712 7.0893 | −0.076 | 0.0098 |
| Our DFT code | r2scan+rvv10 | 500 | Pb2La2Zn2Br14 | 30.698 | 6 | −82120.34548 | 3.5102 7.1248 | 0.005 | 0.0051 |
| Our DFT code | r2scan+rvv10 | 500 | Pb2La2Zn2Br14 | 30.698 | 21 | −82120.34568 | 3.5102 7.1208 | 0.005 | 0.0050 |
| Our DFT code | r2scan+rvv10 | 500 | Pb2La2Zn2Br14 | 30.698 | 6 | −82120.34548 | 3.5102 7.1248 |  |  |
| Our DFT code | r2scan+rvv10 | 500 | Pb2La2Zn2Br14 | 30.698 | 6 | −82120.34548 |  |  | 0.0051 |
| Our DFT code | r2scan | 500 | Pb2La2Zn2Br14 | 30.698 | 8 | −82152.90961 | 3.5216 7.1236 |  |  |
| Our DFT code | r2scan+rvv10 | 500 | Pb2La2Zn2Br14 | 30.698 | 24 | −82120.34571 |  | 0.005 | 0.0050 |
| Our DFT code | r2scan+rvv10 | 500 | Pb2La2Zn2Br14 | 31.159 | 24 | −82120.31785 |  | −0.588 | 0.1492 |
| Our DFT code | r2scan+rvv10 | 500 | Pb2La2Zn2Br14 | 30.238 | 24 | −82120.31585 |  | 0.663 | 0.1567 |
| Our DFT code | r2scan+rvv10 | 500 | Pb2La2Zn2Br14 | 31.159 | 24 | −82120.31647 |  | −0.624 | 0.1117 |
| Our DFT code | r2scan+rvv10 | 500 | Pb2La2Zn2Br14 | 30.238 | 24 | −82120.31283 |  | 0.702 | 0.1426 |
| Our DFT code | r2scan+rvv10 | 500 | Pb2La2Zn2Br14 | 31.155 | 36 | −82120.29293 |  | −0.592 | 0.3092 |
| Our DFT code | r2scan+rvv10 | 500 | Pb2La2Zn2Br14 | 30.234 | 36 | −82120.28657 |  | 0.710 | 0.3814 |
| Our DFT code | r2scan+rvv10 | 500 | Pb2La2Zn2Br14 | 30.690 | 36 | −82120.30454 |  | 0.043 | 0.2036 |
| Our DFT code | r2scan+rvv10 | 500 | Pb2La2Zn2Br14 | 30.690 | 36 | −82120.30328 |  | 0.053 | 0.1995 |
| Our DFT code | r2scan | 500 | Pb2La2Zn2Br14 | 30.698 | 26 | −82152.90980 | 3.5216 7.1212 |  |  |
| Our DFT code | r2scan | 500 | Pb2La2Zn2Br14 | 31.159 | 26 | −82152.94725 | 3.3557 6.9388 |  |  |
| Our DFT code | r2scan | 500 | Pb2La2Zn2Br14 | 30.238 | 26 | −82152.84210 | 3.6933 7.3104 |  |  |
| Our DFT code | r2scan | 500 | Pb2La2Zn2Br14 | 31.159 | 26 | −82152.93993 | 3.3323 6.9285 |  |  |
| Our DFT code | r2scan | 500 | Pb2La2Zn2Br14 | 30.238 | 26 | −82152.83776 | 3.7166 7.3133 |  |  |
| Our DFT code | r2scan | 500 | Pb2La2Zn2Br14 | 31.155 | 26 | −82152.92993 | 3.3324 6.9363 |  |  |
| Our DFT code | r2scan | 500 | Pb2La2Zn2Br14 | 30.234 | 26 | −82152.82528 | 3.7211 7.3061 |  |  |
| Our DFT code | r2scan | 500 | Pb2La2Zn2Br14 | 30.690 | 26 | −82152.88676 | 3.5248 7.1171 |  |  |
| Our DFT code | r2scan | 500 | Pb2La2Zn2Br14 | 30.690 | 26 | −82152.88715 | 3.5257 7.1304 |  |  |
